# Optical properties: Fr3Pd5, polymorph S13

Fr3Pd5 is treated as an alloy, with no charges.

Optical properties of Fr3Pd5 in polymorph S13
Structure: S68 (P-1), 16 atoms
Method: independent electrons in r²SCAN+rVV10, with an assumed damping of 0.1 eV
Left out: excitons, local fields (not in the ±; a field response has them), transitions that need a phonon, spin–orbit coupling in the spectrum, bands over 20 eV up, off-diagonal parts between bands
Not in the ±: the smearing and the few k-points, which can lower or raise VASP's plasma energy, in other structures often by over 10%
Not converged with the k-mesh: the plasma energy, and so the infrared

Corrected below: the missing higher bands also put the plasma edges too high

VASP, squared plasma energy along x, y, z (eV²; no gap; filling smeared by 0.2 eV; no spin)
7×3×3: 7.361, 7.866, 23.298
7×4×3: 9.210, 4.706, 12.256
8×4×3: 10.116, 4.566, 11.538
mean: 8.896, 5.713, 15.697

Highest prominent peak of the loss function below 20 eV
6.7 eV: 0.71
at the end of that range it is higher, 1.13, so that peak isn't the main loss
the last 2 eV aren't reliable (no local fields, and the bands are running out)

Colour of reflected daylight (CIELAB)
L* 70, a* 1, b* 7

Values (of the mean spectrum of three close k-meshes; ± is their scatter, and at least the last digit; the count along a₃ wasn't varied)
Plasma energy of the free electrons, as a root mean square (eV): 3.18 ± 0.36
Least principal plasma energy (eV): 1.61 ± 0.02
Greatest principal plasma energy (eV): 4.34 ± 0.92
Plasma edge along x, where ε₁ first rises through zero (eV): 5.21 ± 0.21
Plasma edge along y, where ε₁ first rises through zero (eV): 1.14 ± 0.19
Plasma edge along z, where ε₁ first rises through zero (eV): 5.95 ± 1.19
Reflectance at 450 nm (%): 34.6 ± 2.0
Reflectance at 589 nm (%): 41.8 ± 1.8
Reflectance at 1550 nm (%): 70.4 ± 2.9



Wall time and hardware
Rough PBE steps, only to start the orbitals (for the spectrum), in VASP at 600 eV, 16 atoms of S68 (P-1), 50 k-points, 132 bands: 488 s on 16 CPU cores (AMD EPYC)
r²SCAN+rVV10, self-consistent (for the spectrum), in VASP at 600 eV, 16 atoms of S68 (P-1), 50 k-points, 132 bands: 1022 s on 16 CPU cores (AMD EPYC)
r²SCAN+rVV10, dielectric function at the held density (for the spectrum), in VASP at 600 eV, 16 atoms of S68 (P-1), 32 k-points, 288 bands: 806 s on 16 CPU cores (AMD EPYC)
r²SCAN+rVV10, dielectric function at the held density (for the spectrum), in VASP at 600 eV, 16 atoms of S68 (P-1), 43 k-points, 288 bands: 1055 s on 16 CPU cores (AMD EPYC)
r²SCAN+rVV10, dielectric function at the held density (for the spectrum), in VASP at 600 eV, 16 atoms of S68 (P-1), 50 k-points, 288 bands: 1227 s on 16 CPU cores (AMD EPYC)

Further known sources of error: the limited number of empty bands.
